# Powder patterns and thermal motion: NaLi6Cr8CuO28, polymorph S38

DFT here is VASP in r²SCAN+rVV10.

The nominal charges in NaLi6Cr8CuO28 are Na +1, Li +1, Cr +6, Cu +1 and O -2.

Conventional cell of polymorph S38 at 300 K, from DFT's static cell and the learned potential's expansion by zero-point and thermal motion together
| Space group | a (Å) | b | c | α (°) | β | γ |
| --- | --- | --- | --- | --- | --- | --- |
| P1 | 6.679 | 7.718 | 11.658 | 105.7 | 103.0 | 98.0 |

Its highest X-ray peaks from 2θ = 3.1° to 70°, simulated for a wavelength of 1.5406 Å and lines 0.12° wide, each given by the reflection that adds the most at its top, and how far the learned potential's own cell would shift that
| h k l | d (Å) | 2θ (°) | Peak's height (highest = 100) | Shift in 2θ (°) |
| --- | --- | --- | --- | --- |
| 1 1 −1 | 4.688 | 18.92 | 39 | −0.04 |
| −1 1 2 | 3.812 | 23.32 | 100 | −0.29 |
| 2 0 0 | 3.180 | 28.04 | 56 | −0.11 |
| 0 2 1 | 3.154 | 28.27 | 95 | −0.33 |
| 0 2 −3 | 3.083 | 28.94 | 52 | −0.15 |
| 1 1 2 | 2.895 | 30.87 | 36 | −0.45 |

Mean square displacements in S38 at 300 K, in the learned potential (Å²)
| Li | O | Na | Cr | Cu |
| --- | --- | --- | --- | --- |
| 0.0221 | 0.0206 | 0.0312 | 0.0112 | 0.0154 |

Limits and warnings
Texture, absorption, anomalous scattering and diffuse scattering are left out.
In S38 46% of the rms force at 600 K isn't harmonic, so its values at that temperature and above are rough.
For Cu in S38 40% of the rms force isn't harmonic at 100 K, so that element's motion is rough from there.
No separate long-range electric term is added to the phonons, so the splitting of longitudinal from transverse optical modes is missing at Γ and rough near it.
